# Phonons of Eu in DFT: Eu3LuMg

Calculated with VASP (r²SCAN+rVV10) and phonopy.

## The displacements

| Run | Atom | Displacement (Å) | Energy above the undisplaced cell (meV) | Restoring force over displacement (eV/Å²) | Electronic steps |
| --- | --- | --- | --- | --- | --- |
| 1 | Eu 1 | −0.0122 −0.0042 −0.0153 | 0.38 | 1.782 | 35 |
| 2 | Eu 1 | 0.0122 0.0042 0.0153 | 0.41 | 1.748 | 33 |

## The run that the report quotes

```
DAV:  27    -0.109050677940E+04   -0.10885E-03   -0.68171E-04 40464   0.121E-01    0.861E-01
DAV:  28    -0.109050684436E+04   -0.64962E-04   -0.22367E-04 43872   0.600E-02    0.545E-01
DAV:  29    -0.109050684023E+04    0.41344E-05   -0.10106E-04 44456   0.584E-02    0.443E-01
DAV:  30    -0.109050682362E+04    0.16610E-04   -0.55401E-05 44584   0.543E-02    0.362E-01
DAV:  31    -0.109050684425E+04   -0.20626E-04   -0.39046E-05 39120   0.225E-02    0.197E-01
DAV:  32    -0.109050685238E+04   -0.81305E-05   -0.18686E-05 36304   0.187E-02    0.165E-01
DAV:  33    -0.109050685268E+04   -0.30096E-06   -0.72386E-06 32568   0.106E-02
   1 F= -.10905069E+04 E0= -.10903812E+04  d E =-.251237E+00  mag=   225.8301
```

```
  FREE ENERGIE OF THE ION-ELECTRON SYSTEM (eV)
  ---------------------------------------------------
  free  energy   TOTEN  =     -1090.50685268 eV

  energy  without entropy=    -1090.25561581  energy(sigma->0) =    -1090.38123424
 POSITION                                       TOTAL-FORCE (eV/Angst)
 -----------------------------------------------------------------------------------
      0.01216      2.26672    -10.76749        -0.021543     -0.005763     -0.026974
     -5.87816     -1.13125    -10.78280         0.003910     -0.001954      0.000496
     -0.00000      9.05002    -10.78280         0.000961      0.001230      0.000418
     -5.87816      5.65626    -10.78280         0.001800     -0.000438      0.000254
     -1.95939      5.65626    -10.78280         0.001974     -0.001733      0.000396
     -7.83755      2.26251    -10.78280         0.000729      0.004800      0.000393
     -3.91878      2.26251    -10.78280         0.005121      0.001779      0.000338
     -0.00000      2.26251     -4.62120         0.000439      0.001107      0.000576
     -5.87816     -1.13125     -4.62120        -0.000605     -0.001161     -0.000071
     -0.00000      9.05002     -4.62120        -0.001346      0.000586      0.000057
     -5.87816      5.65626     -4.62120         0.001135     -0.001598      0.000156
     -1.95939      5.65626     -4.62120        -0.000107      0.000077      0.000097
     -7.83755      2.26251     -4.62120        -0.000544      0.001108      0.000169
     -3.91878      2.26251     -4.62120         0.001952     -0.000152      0.000141
     -7.83754     -2.26251     -7.70200         0.005698     -0.002625      0.006178
     -1.95939      7.91877     -7.70200         0.001278      0.001578      0.000021
     -7.83754      4.52501     -7.70200        -0.000661     -0.000461      0.000197
     -3.91877      4.52501     -7.70200        -0.001406     -0.000757     -0.000061
      0.00000      4.52501     -7.70200         0.000399      0.002889      0.005156
     -5.87816      1.13125     -7.70200        -0.000597     -0.000269     -0.000713
     -1.95938      1.13125     -7.70200        -0.001524      0.000701      0.001584
     -7.83754     -2.26251     -1.54040        -0.000419      0.000440      0.002228
     -1.95939      7.91877     -1.54040         0.001401      0.001424      0.000015
     -7.83754      4.52501     -1.54040        -0.001088     -0.001542     -0.000653
     -3.91877      4.52501     -1.54040        -0.002146      0.000315     -0.000368
      0.00000      4.52501     -1.54040         0.000453     -0.003745      0.003198
     -5.87816      1.13125     -1.54040         0.000591      0.000001      0.000196
     -1.95938      1.13125     -1.54040         0.004145      0.004163      0.006576
 -----------------------------------------------------------------------------------
    total drift:                               -0.000232      0.000755      0.000965
```

## Frequencies at the wave vectors that the supercell holds, in THz

(0.000, 0.000, 0.500): 0.98 0.98 0.98 0.98 1.67 1.67

(0.429, −0.286, 0.500): 1.21 1.21 1.80 1.80 2.11 2.11

(−0.429, 0.286, 0.000): 1.23 1.32 1.73 1.97 2.02 2.11
